# A pull to the peak of the stress for S2: La2Cr5O18

Its self-consistent runs, the preliminary ones and those for corrections included. Energies and band edges depend on the cutoff and k-points, and different programs and functionals share no zero. A gap that is reported also takes in k-points off these meshes
| Program | Functional | Cutoff (eV) | Cell | Å³/atom | k-points | Energy (eV) | Band edges on its mesh (eV) | Pressure (GPa) | Largest force (eV/Å) |
| --- | --- | --- | --- | --- | --- | --- | --- | --- | --- |
| Our DFT code | r2scan+rvv10 | 500 | La2Cr5O18 | 15.100 | 12 | −39672.66451 | 3.1485 5.6799 | −0.003 | 0.0024 |
| Our DFT code | r2scan+rvv10 | 500 | La2Cr5O18 | 15.100 | 33 | −39672.66445 | 3.1485 5.6799 | −0.003 | 0.0024 |
| Our DFT code | r2scan+rvv10 | 500 | La2Cr5O18 | 15.165 | 14 | −39672.65734 | 3.1101 5.6669 | −0.252 | 0.0005 |
| Our DFT code | r2scan+rvv10 | 500 | La2Cr5O18 | 15.317 | 14 | −39672.64853 | 2.9925 5.5586 | −0.644 | 0.0010 |
| Our DFT code | r2scan+rvv10 | 500 | La2Cr5O18 | 15.317 | 14 | −39672.64939 | 3.0034 5.5512 | −0.554 | 0.0011 |
| Our DFT code | r2scan+rvv10 | 500 | La2Cr5O18 | 15.165 | 14 | −39672.65013 | 3.1206 5.6573 | −0.078 | 0.0005 |
| Our DFT code | r2scan+rvv10 | 500 | La2Cr5O18 | 15.118 | 14 | −39672.65791 | 3.1426 5.7058 | −0.185 | 0.0005 |
| Our DFT code | r2scan+rvv10 | 500 | La2Cr5O18 | 15.160 | 14 | −39672.56046 | 3.1388 5.6932 | −0.710 | 0.0022 |
| Our DFT code | r2scan+rvv10 | 500 | La2Cr5O18 | 15.201 | 14 | −39672.56085 | 3.1128 5.6577 | −0.750 | 0.0017 |
| Our DFT code | r2scan+rvv10 | 500 | La2Cr5O18 | 15.284 | 14 | −39672.26624 | 3.1193 5.6111 | −1.566 | 0.0011 |
| Our DFT code | r2scan+rvv10 | 500 | La2Cr5O18 | 15.258 | 14 | −39672.26938 | 3.1324 5.6262 | −1.469 | 0.0003 |
| Our DFT code | r2scan+rvv10 | 500 | La2Cr5O18 | 15.245 | 14 | −39672.26968 | 3.1375 5.6363 | −1.437 | 0.0018 |
| Our DFT code | r2scan+rvv10 | 500 | La2Cr5O18 | 15.252 | 14 | −39671.79362 | 3.2174 5.6446 | −2.230 | 0.0038 |
| Our DFT code | r2scan+rvv10 | 500 | La2Cr5O18 | 15.237 | 14 | −39671.79727 | 3.2068 5.6585 | −2.213 | 0.0087 |
| Our DFT code | r2scan+rvv10 | 500 | La2Cr5O18 | 15.183 | 14 | −39671.16171 | 3.2863 5.7360 | −2.597 | 0.0055 |
| Our DFT code | r2scan+rvv10 | 500 | La2Cr5O18 | 15.303 | 14 | −39671.20936 | 3.1535 5.6195 | −1.847 | 0.0043 |
| Our DFT code | r2scan+rvv10 | 500 | La2Cr5O18 | 15.410 | 14 | −39671.26562 | 3.0803 5.5303 | −1.593 | 0.0102 |
| Our DFT code | r2scan+rvv10 | 500 | La2Cr5O18 | 15.477 | 14 | −39671.30294 | 3.0573 5.5055 | −1.339 | 0.0021 |
| Our DFT code | r2scan+rvv10 | 500 | La2Cr5O18 | 15.539 | 14 | −39671.30901 | 3.0274 5.4734 | −1.466 | 0.0024 |
| Our DFT code | r2scan+rvv10 | 500 | La2Cr5O18 | 15.517 | 14 | −39671.30913 | 3.0520 5.4896 | −1.420 | 0.0059 |
| Our DFT code | r2scan+rvv10 | 500 | La2Cr5O18 | 15.534 | 14 | −39671.30932 | 3.0355 5.4779 | −1.464 | 0.0061 |
| Our DFT code | r2scan+rvv10 | 500 | La2Cr5O18 | 15.246 | 14 | −39672.05628 | 3.1700 5.6409 | −1.836 | 0.0099 |
| Our DFT code | r2scan+rvv10 | 500 | La2Cr5O18 | 15.216 | 14 | −39671.49607 | 3.2409 5.6892 | −2.501 | 0.0045 |
| Our DFT code | r2scan+rvv10 | 500 | La2Cr5O18 | 15.249 | 14 | −39671.49888 | 3.2031 5.6631 | −2.514 | 0.0104 |
| Our DFT code | r2scan+rvv10 | 500 | La2Cr5O18 | 15.245 | 14 | −39671.65236 | 3.2038 5.6573 | −2.386 | 0.0065 |
| Our DFT code | r2scan+rvv10 | 500 | La2Cr5O18 | 15.250 | 14 | −39671.34015 | 3.2035 5.6731 | −2.507 | 0.0058 |
| Our DFT code | r2scan+rvv10 | 500 | La2Cr5O18 | 15.277 | 14 | −39671.34284 | 3.1642 5.6560 | −2.449 | 0.0068 |
| Our DFT code | r2scan+rvv10 | 500 | La2Cr5O18 | 15.351 | 14 | −39671.36048 | 3.0903 5.5711 | −1.998 | 0.0013 |
| Our DFT code | r2scan+rvv10 | 500 | La2Cr5O18 | 15.558 | 14 | −39671.38648 | 2.9323 5.4186 | −1.987 | 0.0061 |
| Our DFT code | r2scan+rvv10 | 500 | La2Cr5O18 | 15.351 | 14 | −39671.39746 | 3.1451 5.5645 | −1.401 | 0.0027 |
| Our DFT code | r2scan+rvv10 | 500 | La2Cr5O18 | 15.460 | 14 | −39671.40061 | 3.0652 5.4910 | −1.553 | 0.0098 |
| Our DFT code | r2scan+rvv10 | 500 | La2Cr5O18 | 15.486 | 14 | −39671.40090 | 3.0496 5.4745 | −1.592 | 0.0087 |
